# Carrier masses: Ra2HoIn2I13, polymorph S2

The nominal charges in Ra2HoIn2I13 are Ra +2, Ho +3, In +3 and I -1.

Band edges (VASP, r²SCAN without spin–orbit coupling; interpolated by BoltzTraP2)
| State | Share that it stands for at 300 K | k-points | Valence top (eV) | Conduction bottom (eV) | Gap (eV) | Fit's miss at held-out points (meV) |
| --- | --- | --- | --- | --- | --- | --- |
| S2 | 1.00 | 36 | 1.086 | 3.619 | 2.532 | 2.9 |

Effective masses at 300 K and a net doping of 10¹⁷ per cm³, in mₑ (BoltzTraP2; the conductivity mass is the harmonic mean of three perpendicular axes; k and [u v w], a lattice direction within 8°, refer to the cell that was run, which may be oblique and unlike the conventional one, and directions in round brackets are Cartesian in its frame; ± is the largest change with a tenth of the k-points left out)
| State | Carriers | Edge's character in the run that relaxed the cell | Edge at k | Valleys there, with spin | Band's width (eV) | Conductivity mass | Lightest | Heaviest | Density-of-states mass |
| --- | --- | --- | --- | --- | --- | --- | --- | --- | --- |
| S2 | holes | I p 97% | (0, 0, 0) | 2 | 0.07 | 11.7 ± 0.4 | 5.8 along [1 0 0] | 26 along [−1 0 2] | 6.4 |
| S2 | electrons | In s 48%, I p 38% | (0, 0, 0) | 2 | 0.11 | 4.9 ± 0.6 | 3.4 along [−1 −2 2] | 12 along [1 1 1] | 2.7 |

The undoped crystal, with the gap for atoms at rest as these bands have it
| State | T (K) | Gap (eV) | N_c (per cm³) | N_v (per cm³) | Carriers of each kind (per cm³) |
| --- | --- | --- | --- | --- | --- |
| S2 | 300 | 2.53 | 1.1×10²⁰ | 4.1×10²⁰ | 0.11 |
| S2 | 600 | 2.53 | 4.4×10²⁰ | 1.0×10²¹ | 1.6×10¹⁰ |
| S2 | 900 | 2.53 | 8.0×10²⁰ | 1.7×10²¹ | 9.4×10¹³ |

No mobility from the Boltzmann equation
For holes: The holes' conductivity mass is over 3 electron masses, so they would go only about an atomic spacing between collisions, and band transport doesn't describe them.
For electrons: The electrons' conductivity mass is over 3 electron masses, so they would go only about an atomic spacing between collisions, and band transport doesn't describe them.

Wall time and hardware
VASP, r²SCAN, the density and the bands at 36 k-points, with their fit; 36 atoms; 2275 s on 60 CPUs (AMD EPYC)
BoltzTraP2, four fits of the bands with their transport sums; 36 atoms; 11 s on 4 CPUs (AMD EPYC)
BoltzTraP2, one fit with the sums for the Hall factor; 36 atoms; 8 s on 16 CPUs (Intel Xeon)
